# More states and competing phases in DFT: GdHoScSnBr11

DFT here is VASP in r²SCAN+rVV10.

ScSnBr5, as DFT relaxed it:
P-1; a 6.591, b 7.056, c 10.374, α 103.0, β 104.9, γ 97.8
Sc 2i 0.665 0.556 0.193
Sn 2i 0.824 0.157 0.396
Br 2i 0.699 0.376 0.947
Br 2i 0.031 0.460 0.308
Br 2i 0.468 0.212 0.214
Br 2i 0.100 0.108 0.817
Br 2i 0.620 0.752 0.426
Sc has 6 Br at 2.61–2.68 Å; Sn has 4 Br at 2.75–3.10 Å.

The relaxation of ScSnBr5 on the coarser k-mesh, printed by the script:
step   energy/eV  volume/Å³  force/(eV/Å)  pressure/GPa  cycles
   1  -226.91774    436.227        0.1482         0.676      11
   2  -226.92532    445.005        0.1457          0.36      11
   3  -226.93436    444.512        0.0064         0.006      10

VASP's OSZICAR for ScSnBr5, on the final 4×4×3 k-mesh:
       N       E                     dE             d eps       ncg     rms          rms(c)
DAV:   1    -0.227074747623E+03   -0.22707E+03   -0.29241E+00  7616   0.192E+01    0.185E+00
DAV:   2    -0.226913395763E+03    0.16135E+00   -0.42122E-01  7826   0.720E+00    0.545E-01
DAV:   3    -0.226929712434E+03   -0.16317E-01   -0.85030E-02  7948   0.197E+00    0.384E-01
DAV:   4    -0.226935307575E+03   -0.55951E-02   -0.17667E-02  7644   0.107E+00    0.160E-01
DAV:   5    -0.226934498180E+03    0.80940E-03   -0.60329E-03  7949   0.693E-01    0.459E-02
DAV:   6    -0.226934436494E+03    0.61686E-04   -0.45737E-04  7557   0.206E-01    0.245E-02
DAV:   7    -0.226934279434E+03    0.15706E-03   -0.26651E-04  5823   0.923E-02    0.876E-03
DAV:   8    -0.226934298182E+03   -0.18748E-04   -0.43168E-05  5843   0.592E-02    0.521E-03
DAV:   9    -0.226934264777E+03    0.33406E-04   -0.56374E-06  4029   0.332E-02    0.256E-03
DAV:  10    -0.226934253594E+03    0.11182E-04   -0.18034E-06  3053   0.260E-02    0.559E-04
DAV:  11    -0.226934254253E+03   -0.65846E-06   -0.11096E-06  3084   0.264E-02
   1 F= -.22693425E+03 E0= -.22693425E+03  d E =-.606680E-17

Sc2SnBr8, as DFT relaxed it:
P-1; a 6.589, b 7.250, c 15.861, α 85.1, β 81.4, γ 65.3
Sc 2i 0.665 0.841 0.260
Sc 2i 0.919 0.081 0.616
Sn 2i 0.386 0.758 0.066
Br 2i 0.743 0.554 0.943
Br 2i 0.791 0.973 0.113
Br 2i 0.666 0.528 0.184
Br 2i 0.078 0.623 0.297
Br 2i 0.666 0.134 0.349
Br 2i 0.234 0.072 0.242
Br 2i 0.054 0.226 0.471
Br 2i 0.497 0.301 0.594
Sc has 6 Br at 2.60–2.70 Å; Sn has 3 Br at 2.74–2.77 Å.

The relaxation of Sc2SnBr8 on the coarser k-mesh, printed by the script:
step   energy/eV  volume/Å³  force/(eV/Å)  pressure/GPa  cycles
   1  -347.84059    670.298        0.1614         0.684      11
   2   -347.8473    683.783        0.1639         0.387      12
   3  -347.86465     680.12        0.0139         0.027      10

VASP's OSZICAR for Sc2SnBr8, on the final 4×4×2 k-mesh:
       N       E                     dE             d eps       ncg     rms          rms(c)
DAV:   1    -0.347976716002E+03   -0.34798E+03   -0.46588E+00  8792   0.138E+01    0.164E+00
DAV:   2    -0.347887050147E+03    0.89666E-01   -0.59979E-01  9328   0.611E+00    0.752E-01
DAV:   3    -0.347896630423E+03   -0.95803E-02   -0.98095E-02  9328   0.191E+00    0.499E-01
DAV:   4    -0.347902103205E+03   -0.54728E-02   -0.31898E-02  9056   0.103E+00    0.189E-01
DAV:   5    -0.347902563755E+03   -0.46055E-03   -0.86814E-03  9272   0.628E-01    0.807E-02
DAV:   6    -0.347902362663E+03    0.20109E-03   -0.94598E-04  8984   0.230E-01    0.420E-02
DAV:   7    -0.347902211609E+03    0.15105E-03   -0.52231E-04  8128   0.121E-01    0.152E-02
DAV:   8    -0.347902215059E+03   -0.34505E-05   -0.33264E-05  5056   0.522E-02
   1 F= -.34790222E+03 E0= -.34790222E+03  d E =-.463931E-43

GdHoScBr9, as DFT relaxed it:
P1; a 7.479, b 10.202, c 12.038, α 113.1, β 105.5, γ 95.8
Gd 0.007 0.505 0.673
Gd 0.662 0.163 0.002
Ho 0.006 0.510 0.335
Ho 0.655 0.161 0.660
Sc 0.333 0.835 0.009
Sc 0.331 0.835 0.329
Br 0.964 0.707 0.899
Br 0.395 0.658 0.120
Br 0.389 0.647 0.429
Br 0.396 0.647 0.805
Br 0.962 0.708 0.230
Br 0.945 0.695 0.555
Br 0.619 0.377 0.222
Br 0.077 0.324 0.450
Br 0.044 0.288 0.763
Br 0.054 0.302 0.118
Br 0.614 0.371 0.569
Br 0.587 0.345 0.878
Br 0.272 0.024 0.534
Br 0.719 0.974 0.776
Br 0.703 0.962 0.109
Br 0.700 0.963 0.438
Br 0.273 0.022 0.908
Br 0.269 0.012 0.217
Gd has 6 Br at 2.81–2.82 Å; Ho has 6 Br at 2.77–2.78 Å; Sc has 6 Br at 2.65–2.66 Å.

The relaxation of GdHoScBr9 on the coarser k-mesh, printed by the script:
step   energy/eV  volume/Å³  force/(eV/Å)  pressure/GPa  cycles
   1  -457.55808     791.22        0.0982         0.268      24
   2   -457.5476    807.144         0.095         0.016      18
   3  -457.56585    794.154        0.0563        -0.075      19
   4  -457.56487    791.633        0.0614        -0.019      17
   5  -457.56672    791.847        0.0315          0.02      17

VASP's OSZICAR for GdHoScBr9, on the final 4×3×3 k-mesh:
       N       E                     dE             d eps       ncg     rms          rms(c)
DAV:   1     0.263162878348E+04    0.26316E+04   -0.81838E+04 10336   0.161E+03
DAV:   2     0.243688273580E+03   -0.23879E+04   -0.22686E+04 16480   0.608E+02
DAV:   3    -0.391081946323E+03   -0.63477E+03   -0.58611E+03 17352   0.315E+02
DAV:   4    -0.493412396444E+03   -0.10233E+03   -0.10073E+03 17704   0.141E+02
DAV:   5    -0.504899659773E+03   -0.11487E+02   -0.11399E+02 20320   0.614E+01
DAV:   6    -0.505915207245E+03   -0.10155E+01   -0.10080E+01 18904   0.165E+01    0.109E+02
DAV:   7    -0.458478330905E+03    0.47437E+02   -0.27208E+01 15912   0.357E+01    0.710E+01
DAV:   8    -0.457820576556E+03    0.65775E+00   -0.75184E+00 18696   0.226E+01    0.785E+01
DAV:   9    -0.458555753371E+03   -0.73518E+00   -0.19368E+00 18376   0.767E+00    0.104E+02
DAV:  10    -0.457314255936E+03    0.12415E+01   -0.12180E+01 17224   0.226E+01    0.506E+01
DAV:  11    -0.457572493865E+03   -0.25824E+00   -0.27177E+00 17768   0.899E+00    0.490E+01
DAV:  12    -0.457597026788E+03   -0.24533E-01   -0.39741E-01 19432   0.377E+00    0.277E+01
DAV:  13    -0.457582917436E+03    0.14109E-01   -0.10417E-01 19568   0.157E+00    0.222E+01
DAV:  14    -0.457582105955E+03    0.81148E-03   -0.27631E-02 20600   0.714E-01    0.149E+01
DAV:  15    -0.457574187925E+03    0.79180E-02   -0.16627E-02 19232   0.910E-01    0.826E+00
DAV:  16    -0.457574198408E+03   -0.10483E-04   -0.13347E-02 20144   0.608E-01    0.122E+00
DAV:  17    -0.457574126254E+03    0.72154E-04   -0.31092E-03 20208   0.329E-01    0.618E-01
DAV:  18    -0.457574201062E+03   -0.74809E-04   -0.12655E-03 20656   0.143E-01    0.359E-01
DAV:  19    -0.457574200848E+03    0.21396E-06   -0.48887E-04 20136   0.126E-01    0.414E-01
DAV:  20    -0.457574231811E+03   -0.30963E-04   -0.23308E-04 20272   0.646E-02    0.420E-01
DAV:  21    -0.457574234304E+03   -0.24928E-05   -0.90700E-05 16152   0.436E-02    0.198E-01
DAV:  22    -0.457574235369E+03   -0.10653E-05   -0.40241E-05 12576   0.315E-02
   1 F= -.45757424E+03 E0= -.45757424E+03  d E =-.176859E-19  mag=    14.0000
